# Thermal expansion and heat capacity: Ca2GaBr3O10, polymorph S6

The nominal charges in Ca2GaBr3O10 are Ca +2, Ga +1, Br +5 and O -2.

The phonons here are calculated in the learned interatomic potential that was used for the structure search.

## Polymorph S6

The structure (P1, 32 atoms) was taken from DFT and relaxed again in the learned potential, since phonons need a structure at rest in the forces that are used. Its volume went from 19.807 to 20.633 Å³ per atom, a change of 4.2%, and the furthest that an atom moved within the cell was 0.263 Å. The conventional cell is then a = 5.510, b = 8.371 and c = 15.428 Å, with α = 82.4°, β = 79.7° and γ = 71.1°.

The force constants come from moving each of the 32 atoms of the primitive cell by ±0.02 Å along three axes, in a supercell of 2112 atoms whose shortest repeat is 36.6 Å. On a mesh of 14×8×4 wave vectors, which avoids Γ, the frequencies reach 47.98 THz and average 8.19 THz. As interpolated, the lowest is imaginary, at 0.29i THz, and the 0.24% of the modes that are imaginary or under 0.1 THz are left out of every sum.

The softest interpolated modes were calculated again in supercells that hold their wave vectors, which are given in the conventional cell's reciprocal axes.

| q | Atoms in the supercell | Lowest mode as interpolated (THz) | Calculated directly (THz) |
| --- | --- | --- | --- |
| (1/2, 0, 0) | 64 | 0.29i | 0.31i |

The harmonic modes give the following.

| T (K) | Heat capacity at a fixed cell (J/(K mol of atoms)) | Vibrational entropy (J/(K mol of atoms)) |
| --- | --- | --- |
| 50 | 11.57 | 9.67 |
| 100 | 16.44 | 19.46 |
| 150 | 18.62 | 26.58 |
| 200 | 19.86 | 32.12 |
| 250 | 20.65 | 36.64 |
| 300 | 21.21 | 40.46 |
| 350 | 21.64 | 43.76 |
| 400 | 22.00 | 46.68 |
| 450 | 22.30 | 49.29 |
| 500 | 22.56 | 51.65 |
| 600 | 23.00 | 55.80 |
| 700 | 23.34 | 59.38 |
| 800 | 23.61 | 62.51 |
| 900 | 23.82 | 65.30 |
| 1000 | 23.98 | 67.82 |

As a test, six supercells were drawn from the harmonic phonons' own distribution of displacements, with zero-point motion. This is the rms force that the harmonic constants miss in them, as a share of the whole, at the first of 100, 300 and 600 K where it passes 40%. The test's supercell is smaller than the phonons', and has harmonic constants of its own. A large share need not shift an element's mean frequency much.

| T (K) | All atoms of S6 | O | Ca | Ga | Br |
| --- | --- | --- | --- | --- | --- |
| 100 | 97% | 98% | 21% | 22% | 22% |

Polymorph S6's thermal expansion couldn't be calculated. To first order, warming to 300 K would strain it by 5.5% in the mean and 17.4% along one direction, and that theory is used only up to 1.7% and 3%. On the 14×8×4 mesh that gives the expansion, which can miss softer modes between its points, its lowest interpolated branch reaches 0.29i THz, and so soft a branch can make the strains from warming far too large. With the force constants interpolated between the supercell's own wave vectors, S6 has imaginary modes down to 0.29i THz, which are left out of any sum that meets them. At q = (1/2, 0, 0) in the conventional cell's reciprocal axes, interpolation gives 0.29i THz, and a supercell that holds that wave vector gives 0.31i THz. So the structure may distort when cold, and values that hang on the lowest modes are unsure. The potential has no spins, so magnetic order, its heat capacity and its coupling to the lattice are left out. In S6 97% of the rms force at 100 K isn't harmonic, so its values at that temperature and above are rough. No separate long-range electric term is added to the phonons, so the splitting of longitudinal from transverse optical modes is missing at Γ and rough near it. Values above room temperature assume that the phase survives.
